# Thermal expansion and heat capacity: FrMnCl3, polymorph S46

The nominal charges in FrMnCl3 are Fr +1, Mn +2 and Cl -1.

The potential here is PET-MAD (pet-mad-s v1.6.0), an open one that learned r²SCAN and covers these elements. It has no spin–orbit coupling, and no bar covers that. Fr is given a mass of 223.02, and the heat and damage of radioactive decay are left out.

## Polymorph S46

The structure (P1, 20 atoms) was taken from DFT and relaxed again in PET-MAD, since phonons need a structure at rest in the forces that are used. Its volume went from 28.669 to 25.694 Å³ per atom, a change of −10.4%, and the furthest that an atom moved within the cell was 0.123 Å. The conventional cell is then a = 7.258, b = 9.205 and c = 9.173 Å, with α = 75.4°, β = 66.8° and γ = 66.7°.

The force constants come from moving each of the 10 atoms of the primitive cell by ±0.02 Å along three axes, in a supercell of 200 atoms whose shortest repeat is 18.3 Å. On a mesh of 12×12×12 wave vectors, which avoids Γ, the frequencies reach 8.78 THz and average 4.74 THz. The lowest is 0.13 THz, so none is imaginary.

The harmonic modes give the following.

| T (K) | Heat capacity at a fixed cell (J/(K mol of atoms)) | Vibrational entropy (J/(K mol of atoms)) |
| --- | --- | --- |
| 50 | 8.86 | 6.46 |
| 100 | 16.21 | 15.06 |
| 150 | 20.03 | 22.45 |
| 200 | 21.90 | 28.50 |
| 250 | 22.90 | 33.51 |
| 300 | 23.49 | 37.74 |
| 350 | 23.86 | 41.39 |
| 400 | 24.10 | 44.59 |
| 450 | 24.28 | 47.44 |
| 500 | 24.40 | 50.01 |
| 600 | 24.56 | 54.47 |
| 700 | 24.66 | 58.26 |
| 800 | 24.73 | 61.56 |
| 900 | 24.77 | 64.48 |
| 1000 | 24.81 | 67.09 |

As a test, six supercells were drawn from the harmonic phonons' own distribution of displacements, with zero-point motion. This is the rms force that the harmonic constants miss in them, as a share of the whole, at the first of 100, 300 and 600 K where it passes 40%. A large share need not shift an element's mean frequency much.

| T (K) | All atoms of S46 | Cl | Mn | Fr |
| --- | --- | --- | --- | --- |
| 300 | 29% | 28% | 28% | 42% |
| 600 | 41% | 40% | 39% | 53% |

Polymorph S46's thermal expansion couldn't be calculated. To first order, warming to 300 K would strain it by −0.4% in the mean and 6.5% along one direction, and that theory is used only up to 1.7% and 3%. For these phonons DFT's structure of S46 was relaxed afresh in PET-MAD, which changed it by −10.4% in volume and up to 0.12 Å in an atom's place. The phonons are those of the result, which can differ from the search's structure too. The potential has no spins, so magnetic order, its heat capacity and its coupling to the lattice are left out. In S46 41% of the rms force at 600 K isn't harmonic, so its values at that temperature and above are rough. For Fr in S46 42% of the rms force isn't harmonic at 300 K, so that element's motion is rough from there. No separate long-range electric term is added to the phonons, so the splitting of longitudinal from transverse optical modes is missing at Γ and rough near it. Values above room temperature assume that the phase survives.


Relaxed in PET-MAD, S46 has the same structure as S5, with no atom over 0.03 Å from its counterpart. So these values are that one
  structure's, and can't tell those polymorphs apart.